# The insertion of one atom for S3: Cs3ReS3F

Its self-consistent runs, the preliminary ones and those for corrections included. Energies and band edges depend on the cutoff and k-points, and different programs and functionals share no zero
| Program | Functional | Cutoff (eV) | Cell | Å³/atom | k-points | Energy (eV) | Pressure (GPa) | Largest force (eV/Å) |
| --- | --- | --- | --- | --- | --- | --- | --- | --- |
| VASP | r2scan+rvv10 | 600 | Cs6Re2S6F2Li1 | 31.900 | 4 | −346.14213 | 0.740 | 0.6118 |
| VASP | r2scan+rvv10 (spin) | 600 | Cs6Re2S6F2Li1 | 31.900 | 4 | −346.18379 | 0.846 | 0.7296 |
| VASP | r2scan+rvv10 (spin) | 600 | Cs6Re2S6F2Li1 | 30.162 | 4 | −346.64097 | −0.008 | 0.0313 |
| VASP | r2scan+rvv10 | 600 | Cs6Re2S6F2Li1 | 30.419 | 4 | −346.40218 | 0.592 | 0.6029 |
| VASP | r2scan+rvv10 (spin) | 600 | Cs6Re2S6F2Li1 | 30.419 | 4 | −346.47589 | 0.744 | 0.9518 |
| VASP | r2scan+rvv10 (spin) | 600 | Cs6Re2S6F2Li1 | 29.743 | 4 | −346.79872 | −0.002 | 0.0144 |
| VASP | r2scan+rvv10 (spin) | 600 | Cs6Re2S6F2Li1 | 29.734 | 4 | −346.79860 | 0.011 | 0.0239 |
| VASP | r2scan+rvv10 (spin) | 600 | Cs6Re2S6F2Li1 | 29.720 | 4 | −346.79862 | 0.046 | 0.0188 |
| VASP | r2scan+rvv10 (spin) | 600 | Cs6Re2S6F2Li1 | 29.721 | 4 | −346.79828 | 0.017 | 0.0088 |
| VASP | r2scan+rvv10 (spin) | 600 | Cs6Re2S6F2Li1 | 29.721 | 14 | −346.80067 | 0.047 | 0.0212 |
| VASP | r2scan+rvv10 | 600 | Cs6Re2S6F2 | 30.086 | 4 | −342.00622 | −0.017 | 0.0138 |
| VASP | r2scan+rvv10 | 600 | Cs6Re2S6F2 | 30.086 | 10 | −342.01052 | 0.028 | 0.0267 |
| VASP | r2scan+rvv10 (spin) | 600 | Cs6Re2S6F2 | 30.060 | 4 | −342.00572 | 0.004 | 0.0221 |
| VASP | r2scan+rvv10 (spin) | 600 | Cs6Re2S6F2 | 30.089 | 4 | −342.00566 | −0.007 | 0.0398 |
| VASP | r2scan+rvv10 | 600 | Cs6Re2S6F2 | 30.060 | 14 | −342.01004 | 0.044 | 0.0310 |
